# Band alignment by G₀W₀ for F1-1: Li4MgN2O8

Its self-consistent runs, the preliminary ones and those for corrections included. Energies and band edges depend on the cutoff and k-points, and different programs and functionals share no zero. A gap that is reported also takes in k-points off these meshes
| Program | Functional | Cutoff (eV) | Cell | Å³/atom | k-points | Energy (eV) | Band edges on its mesh (eV) | Pressure (GPa) | Largest force (eV/Å) |
| --- | --- | --- | --- | --- | --- | --- | --- | --- | --- |
| Our DFT code | r2scan+rvv10 | 500 | Li16Mg4N8O32 | 9.454 | 10 | −32249.35561 | 4.0802 6.0248 | −0.008 | 0.0653 |
| Our DFT code | r2scan+rvv10 | 500 | Li16Mg4N8O32 | 9.454 | 37 | −32249.35552 | 4.0802 6.0248 | −0.008 | 0.0653 |
| Our DFT code | r2scan+rvv10 | 500 | Li16Mg4N8O32 | 9.454 | 10 | −32249.35561 | 4.0802 6.0248 |  |  |
| Our DFT code | r2scan+rvv10 | 500 | Li16O32N8Mg4 | 21.608 | 4 | −32245.33437 | −0.5932 1.3811 | −0.004 | 0.0061 |
| Our DFT code | r2scan+rvv10 | 500 | Li16O32N8Mg4 | 21.608 | 7 | −32245.32885 | −0.5931 1.3812 | −0.003 | 0.0061 |
| Our DFT code | r2scan+rvv10 | 500 | Li16Mg4N8O32 | 9.454 | 19 | −32249.35548 | 4.0802 6.0248 | −0.008 | 0.0653 |
| Our DFT code | r2scan+rvv10 | 500 | Li32O64N16Mg8 | 15.494 | 7 | −64492.00310 | 1.5454 3.0761 | −0.371 | 1.2549 |
| Our DFT code | r2scan+rvv10 | 500 | Li16O32N8Mg4 | 21.533 | 4 | −32244.22817 | −0.8172 1.2897 | 0.181 | 0.3175 |
| Our DFT code | r2scan+rvv10 | 500 | Li16O32N8Mg4 | 21.533 | 7 | −32244.22859 | −0.8174 1.2897 | 0.181 | 0.3176 |
| Our DFT code | r2scan+rvv10 | 500 | Li32O64N16Mg8 | 15.531 | 4 | −64494.65837 | 0.8103 2.7523 | 0.004 | 0.2208 |
| Our DFT code | r2scan+rvv10 | 500 | Li32O64N16Mg8 | 15.531 | 7 | −64494.65049 | 0.8104 2.7524 | 0.005 | 0.2208 |
| Our DFT code | r2scan+rvv10 | 500 | Li16Mg4N8O32 | 9.454 | 8 | −32249.35538 | 4.0802 6.0248 | −0.008 | 0.0653 |
| VASP | r2scan+rvv10 | 600 | Li16Mg4N8O32 | 9.454 | 10 | −425.91749 |  | −0.197 | 0.0709 |
